# The linear electro-optic effect: Ti2Sn3S7O28, polymorph F1

The nominal charges in Ti2Sn3S7O28 are Ti +4, Sn +2, S +6 and O -2.

## Ordering F1-1 (P1)

It stands for 59% of the polymorph at 300 K. Its modes are its own, so what follows isn't averaged with other orderings.

The modes are from r²SCAN+rVV10, and the response to a field from r²SCAN, in our DFT code.

A field changes the inverse of ε∞ by r times the field, which is the linear electro-optic effect. In a field too fast for the crystal to change its shape, r has two parts. The electrons' is −4d/n⁴ along a principal axis, from the second-harmonic tensor d that was calculated with the piezoelectricity. In pm/V, with the light's pairs xx, yy, zz, yz, xz and xy as rows and the field along x, y and z as columns, it is:

```
-0.381  -0.874  -0.442
-0.058   0.264  -0.839
 0.660   0.419  -2.433
-0.377  -0.820   0.433
-0.458  -0.359   0.630
-0.899  -0.067  -0.357
```

The ions' part comes from modes that both carry a dipole p and have a Raman tensor R. A field E moves the mode by p·E/ω², which changes ε∞ by 4πR/V times that. The dipoles and tensors are those calculated for the infrared and Raman spectra. Each mode gives the following to r₃₃, the largest entry of the whole, and to its own largest entry, in pm/V:

| cm⁻¹ | Symmetry | Size of p (e/√amu) | Size of R (Å²/√amu) | To r₃₃ | Its largest |
| --- | --- | --- | --- | --- | --- |
| 39.4 | A | 0.1598 | 0.249 | -0.2961 | 0.7846 |
| 45.6 | A | 0.1553 | 0.284 | 0.0039 | 0.8137 |
| 48.1 | A | 0.0595 | 0.311 | 0.0637 | 0.1423 |
| 50.2 | A | 0.2263 | 0.507 | 0.8082 | 1.2523 |
| 53.0 | A | 0.0684 | 0.278 | -0.0490 | 0.2349 |
| 57.8 | A | 0.0771 | 0.343 | 0.0024 | 0.2275 |
| 64.2 | A | 0.0900 | 0.411 | 0.0381 | 0.3124 |
| 69.0 | A | 0.1049 | 0.172 | -0.0811 | 0.1486 |
| 74.2 | A | 0.1987 | 0.311 | -0.0085 | 0.3465 |
| 77.4 | A | 0.1768 | 0.408 | -0.0057 | 0.7308 |
| 82.6 | A | 0.1230 | 0.446 | 0.3189 | 0.3189 |
| 85.0 | A | 0.0927 | 0.182 | -0.1042 | 0.1042 |
| 95.4 | A | 0.1599 | 0.606 | -0.1112 | 0.4350 |
| 102.9 | A | 0.2110 | 0.756 | -0.1131 | 0.4649 |
| 107.0 | A | 0.1324 | 0.710 | 0.1543 | 0.3400 |
| 111.6 | A | 0.2003 | 0.447 | -0.0123 | 0.2077 |
| 113.9 | A | 0.2158 | 0.578 | -0.0154 | 0.4097 |
| 117.0 | A | 0.2296 | 0.663 | -0.0932 | 0.2993 |
| 130.7 | A | 0.2592 | 0.416 | -0.0617 | 0.1714 |
| 137.3 | A | 0.0305 | 0.479 | 0.0181 | 0.0192 |
| 140.9 | A | 0.2035 | 0.577 | -0.0026 | 0.3116 |
| 143.0 | A | 0.3400 | 0.753 | -0.2593 | 0.3281 |
| 147.4 | A | 0.1914 | 0.628 | -0.0120 | 0.1710 |
| 149.8 | A | 0.1742 | 0.353 | -0.0032 | 0.0823 |
| 154.0 | A | 0.4445 | 0.677 | -0.6118 | 0.6118 |
| 158.5 | A | 0.2120 | 0.227 | -0.0110 | 0.0688 |
| 160.2 | A | 0.4374 | 1.262 | -0.0849 | 1.0972 |
| 166.0 | A | 0.3733 | 0.917 | -0.4280 | 0.4280 |
| 170.8 | A | 0.1941 | 0.542 | 0.1400 | 0.1400 |
| 175.6 | A | 0.1850 | 0.387 | -0.0648 | 0.0704 |
| 177.5 | A | 0.3969 | 0.987 | -0.5125 | 0.5125 |
| 183.4 | A | 0.1848 | 0.558 | -0.0929 | 0.0929 |
| 185.5 | A | 0.2694 | 0.647 | -0.1939 | 0.1939 |
| 199.8 | A | 0.1903 | 0.666 | -0.0685 | 0.0950 |
| 202.1 | A | 0.2027 | 0.243 | 0.0059 | 0.0413 |
| 208.4 | A | 0.1489 | 0.448 | 0.0349 | 0.0609 |
| 211.1 | A | 0.2196 | 0.758 | -0.0431 | 0.1678 |
| 217.6 | A | 0.3022 | 0.968 | -0.1636 | 0.1636 |
| 228.0 | A | 0.2967 | 0.587 | -0.0395 | 0.1011 |
| 233.7 | A | 0.3520 | 1.405 | -0.1652 | 0.3259 |
| 241.1 | A | 0.1363 | 0.798 | -0.0383 | 0.0457 |
| 243.8 | A | 0.1328 | 0.835 | 0.0227 | 0.0452 |
| 250.1 | A | 0.4563 | 1.250 | 0.0549 | 0.2734 |
| 253.1 | A | 0.2376 | 0.852 | -0.0288 | 0.1088 |
| 269.2 | A | 0.2836 | 0.615 | 0.0049 | 0.0624 |
| 274.4 | A | 0.7083 | 1.213 | -0.1352 | 0.3488 |
| 275.5 | A | 0.4297 | 2.172 | -0.0941 | 0.5417 |
| 288.5 | A | 0.5673 | 1.288 | 0.0004 | 0.2845 |
| 289.0 | A | 0.5357 | 0.758 | -0.1565 | 0.1565 |
| 295.6 | A | 0.9146 | 1.765 | 0.0657 | 0.8552 |
| 303.0 | A | 0.2901 | 2.070 | -0.1125 | 0.2039 |
| 316.0 | A | 0.3862 | 2.022 | 0.1103 | 0.2975 |
| 319.4 | A | 0.7818 | 0.760 | -0.0624 | 0.2065 |
| 337.2 | A | 0.5489 | 0.899 | -0.0669 | 0.1720 |
| 343.3 | A | 0.5561 | 2.289 | -0.1756 | 0.3681 |
| 383.5 | A | 0.6997 | 1.980 | -0.1543 | 0.4584 |
| 406.8 | A | 0.6560 | 0.630 | 0.0006 | 0.1184 |
| 416.8 | A | 0.1905 | 0.674 | -0.0124 | 0.0221 |
| 419.1 | A | 0.1725 | 0.655 | -0.0103 | 0.0162 |
| 422.5 | A | 0.1217 | 0.430 | 0.0026 | 0.0079 |
| 431.7 | A | 0.3886 | 1.030 | -0.0021 | 0.0703 |
| 439.7 | A | 0.2103 | 1.706 | -0.0700 | 0.0700 |
| 451.1 | A | 0.1772 | 0.896 | -0.0251 | 0.0273 |
| 461.6 | A | 0.2218 | 0.893 | -0.0275 | 0.0275 |
| 477.4 | A | 0.1077 | 2.307 | -0.0130 | 0.0326 |
| 477.8 | A | 0.2934 | 1.515 | -0.0755 | 0.0755 |
| 483.6 | A | 0.2382 | 0.952 | -0.0085 | 0.0253 |
| 485.2 | A | 0.2727 | 1.112 | 0.0066 | 0.0380 |
| 490.2 | A | 0.1972 | 0.884 | -0.0009 | 0.0238 |
| 512.2 | A | 0.2435 | 2.161 | -0.0178 | 0.0772 |
| 524.9 | A | 0.2711 | 1.514 | -0.0601 | 0.0601 |
| 566.6 | A | 0.3805 | 0.865 | -0.0051 | 0.0299 |
| 571.1 | A | 0.1665 | 1.087 | -0.0038 | 0.0159 |
| 580.6 | A | 0.2530 | 1.572 | -0.0361 | 0.0361 |
| 584.2 | A | 0.4176 | 0.808 | 0.0096 | 0.0250 |
| 588.3 | A | 0.3383 | 0.537 | 0.0079 | 0.0313 |
| 590.0 | A | 0.2487 | 1.033 | -0.0103 | 0.0236 |
| 602.4 | A | 0.3157 | 1.075 | 0.0025 | 0.0435 |
| 604.6 | A | 0.1468 | 1.073 | 0.0001 | 0.0170 |
| 607.7 | A | 0.2258 | 1.031 | 0.0012 | 0.0243 |
| 614.5 | A | 0.0519 | 0.557 | 0.0002 | 0.0024 |
| 626.0 | A | 0.2681 | 1.387 | 0.0011 | 0.0280 |
| 633.5 | A | 0.3427 | 1.304 | 0.0183 | 0.0354 |
| 637.2 | A | 0.2676 | 0.712 | 0.0159 | 0.0159 |
| 644.7 | A | 0.4451 | 1.281 | -0.0409 | 0.0461 |
| 653.8 | A | 0.2790 | 0.419 | -0.0016 | 0.0076 |
| 660.2 | A | 0.3377 | 0.643 | -0.0072 | 0.0153 |
| 665.1 | A | 0.2393 | 1.005 | 0.0110 | 0.0156 |
| 670.7 | A | 0.2040 | 0.884 | 0.0007 | 0.0148 |
| 779.4 | A | 1.0883 | 5.782 | -0.3945 | 0.3945 |
| 856.1 | A | 1.1407 | 7.257 | -0.3352 | 0.3522 |
| 945.3 | A | 1.1174 | 1.791 | -0.0175 | 0.0669 |
| 956.8 | A | 1.6607 | 5.696 | -0.0113 | 0.4334 |
| 967.0 | A | 0.6891 | 2.170 | 0.0177 | 0.0533 |
| 973.8 | A | 1.2654 | 2.258 | -0.0165 | 0.0838 |
| 980.5 | A | 1.2815 | 4.131 | -0.0217 | 0.1449 |
| 995.3 | A | 1.2607 | 2.291 | -0.1224 | 0.1224 |
| 1004.3 | A | 0.9236 | 3.911 | 0.0036 | 0.1137 |
| 1012.9 | A | 0.5428 | 1.208 | -0.0102 | 0.0287 |
| 1029.5 | A | 0.4550 | 3.090 | -0.0089 | 0.0405 |
| 1031.6 | A | 0.8192 | 3.075 | -0.0681 | 0.0681 |
| 1040.0 | A | 1.2542 | 4.260 | -0.2626 | 0.2626 |
| 1050.5 | A | 0.7601 | 3.601 | -0.0227 | 0.0618 |
| 1058.7 | A | 0.5822 | 2.231 | -0.0397 | 0.0397 |
| 1078.9 | A | 0.7134 | 5.320 | -0.1899 | 0.1899 |
| 1108.8 | A | 1.4727 | 3.549 | -0.0398 | 0.1212 |
| 1120.6 | A | 1.2152 | 1.957 | 0.0021 | 0.0727 |
| 1140.6 | A | 1.4275 | 3.517 | -0.0189 | 0.1056 |
| 1152.5 | A | 0.8971 | 3.119 | -0.0198 | 0.0528 |
| 1158.5 | A | 0.3672 | 3.388 | -0.0113 | 0.0420 |
| 1163.2 | A | 0.8373 | 3.366 | -0.0034 | 0.0736 |
| 1189.8 | A | 0.5632 | 3.980 | -0.0073 | 0.0552 |
| 1230.2 | A | 0.7108 | 5.091 | 0.0506 | 0.0664 |
| 1256.1 | A | 1.2395 | 3.724 | -0.0018 | 0.1057 |
| 1290.2 | A | 0.8688 | 4.723 | -0.0282 | 0.1117 |
| 1319.7 | A | 0.4717 | 3.415 | -0.0119 | 0.0342 |
| 1337.5 | A | 0.7098 | 8.825 | 0.0179 | 0.1761 |

Together with the electrons' part, the tensor at zero strain is:

```
 2.161  -3.609  -2.643
-1.376   5.502   0.501
-1.575   2.157  -7.240
-0.619   0.047   2.188
-1.125  -0.630   0.242
-1.398  -0.489  -0.903
```

So r₃₃ is -2.433 from the electrons plus -4.808 from the ions, or -7.240 pm/V. The estimate for d gives an error of 0.003, an error of 0.0604 Å² in each atom's Raman slopes 0.068, the tests of the frequencies 0.032 and the error of ε∞ 0.010, which is 0.076 in quadrature. A slow field also strains the crystal, which adds a part that isn't included. The light's frequency is taken as zero.

The error bars are numerical, and rounded up. They leave out the functional's own error, which is usually the larger, and all effects of temperature.

## Ordering F1-2 (P1)

It stands for 41% of the polymorph at 300 K. Its modes are its own, so what follows isn't averaged with other orderings.

The modes are from r²SCAN+rVV10, and the response to a field from r²SCAN, in our DFT code.

A field changes the inverse of ε∞ by r times the field, which is the linear electro-optic effect. In a field too fast for the crystal to change its shape, r has two parts. The electrons' is −4d/n⁴ along a principal axis, from the second-harmonic tensor d that was calculated with the piezoelectricity. In pm/V, with the light's pairs xx, yy, zz, yz, xz and xy as rows and the field along x, y and z as columns, it is:

```
-0.858  -0.989   0.120
-0.277   0.234  -0.352
-0.314   0.004  -1.720
-0.520  -0.334   0.009
 0.116  -0.506  -0.332
-1.015  -0.271  -0.532
```

The ions' part comes from modes that both carry a dipole p and have a Raman tensor R. A field E moves the mode by p·E/ω², which changes ε∞ by 4πR/V times that. The dipoles and tensors are those calculated for the infrared and Raman spectra. Each mode gives the following to r₃₃, the largest entry of the whole, and to its own largest entry, in pm/V:

| cm⁻¹ | Symmetry | Size of p (e/√amu) | Size of R (Å²/√amu) | To r₃₃ | Its largest |
| --- | --- | --- | --- | --- | --- |
| 32.7 | A | 0.0555 | 0.393 | -0.7059 | 0.7059 |
| 42.9 | A | 0.1235 | 0.455 | -0.1853 | 1.1065 |
| 47.7 | A | 0.1436 | 0.451 | 0.1116 | 0.9556 |
| 51.1 | A | 0.0752 | 0.517 | -0.1365 | 0.3742 |
| 56.3 | A | 0.1690 | 0.523 | -0.4490 | 0.8130 |
| 63.1 | A | 0.0380 | 0.167 | -0.0144 | 0.0737 |
| 67.3 | A | 0.0814 | 0.800 | -0.2310 | 0.6054 |
| 72.8 | A | 0.0492 | 0.475 | 0.0020 | 0.1121 |
| 73.5 | A | 0.1192 | 0.419 | 0.2742 | 0.2742 |
| 77.8 | A | 0.2323 | 0.458 | 0.1579 | 0.5955 |
| 81.3 | A | 0.1227 | 0.419 | 0.1883 | 0.2377 |
| 89.8 | A | 0.1795 | 0.417 | -0.0167 | 0.2893 |
| 97.5 | A | 0.2248 | 0.514 | -0.1117 | 0.3038 |
| 101.5 | A | 0.1536 | 0.451 | 0.0018 | 0.1955 |
| 105.2 | A | 0.1814 | 0.752 | 0.1230 | 0.3260 |
| 115.4 | A | 0.2161 | 0.575 | 0.0787 | 0.3058 |
| 119.4 | A | 0.3051 | 0.777 | -0.5722 | 0.5722 |
| 121.3 | A | 0.1785 | 0.566 | -0.1191 | 0.2010 |
| 128.6 | A | 0.2419 | 0.710 | -0.0665 | 0.3741 |
| 136.0 | A | 0.2795 | 0.595 | 0.0058 | 0.3465 |
| 140.0 | A | 0.2966 | 0.682 | 0.1735 | 0.3088 |
| 144.3 | A | 0.3143 | 0.541 | 0.0087 | 0.3926 |
| 149.6 | A | 0.3108 | 0.427 | -0.0064 | 0.2493 |
| 153.9 | A | 0.1612 | 0.498 | -0.0115 | 0.1494 |
| 154.8 | A | 0.2190 | 0.715 | -0.1815 | 0.2913 |
| 158.8 | A | 0.3574 | 0.206 | -0.1056 | 0.1056 |
| 163.7 | A | 0.1204 | 0.463 | -0.0150 | 0.0891 |
| 167.9 | A | 0.1082 | 0.725 | -0.0391 | 0.0665 |
| 173.4 | A | 0.2404 | 1.074 | -0.0242 | 0.3709 |
| 177.2 | A | 0.1838 | 0.708 | -0.0386 | 0.1726 |
| 186.4 | A | 0.5019 | 0.389 | -0.1015 | 0.1487 |
| 190.1 | A | 0.2402 | 0.653 | -0.0001 | 0.1472 |
| 191.8 | A | 0.2883 | 1.079 | 0.0010 | 0.3513 |
| 200.5 | A | 0.2130 | 0.502 | 0.0052 | 0.0787 |
| 204.4 | A | 0.1401 | 0.487 | 0.0158 | 0.0624 |
| 208.9 | A | 0.3736 | 1.162 | -0.1469 | 0.4078 |
| 216.3 | A | 0.1863 | 0.523 | -0.0852 | 0.0852 |
| 221.6 | A | 0.2017 | 0.675 | -0.0622 | 0.0795 |
| 225.9 | A | 0.1345 | 0.774 | 0.0188 | 0.0931 |
| 235.8 | A | 0.4003 | 1.352 | 0.0263 | 0.2793 |
| 238.9 | A | 0.2403 | 0.742 | 0.1030 | 0.1030 |
| 247.6 | A | 0.2303 | 0.635 | -0.0168 | 0.0771 |
| 251.0 | A | 0.4570 | 1.315 | 0.0739 | 0.2994 |
| 257.6 | A | 0.7290 | 0.817 | -0.0202 | 0.2819 |
| 258.7 | A | 0.4532 | 0.743 | -0.0021 | 0.2555 |
| 266.1 | A | 0.6205 | 1.175 | -0.1083 | 0.2162 |
| 271.3 | A | 0.4262 | 1.042 | -0.2033 | 0.2103 |
| 290.3 | A | 0.3364 | 1.898 | -0.2104 | 0.2942 |
| 293.3 | A | 0.6198 | 2.394 | 0.4460 | 0.4460 |
| 297.6 | A | 0.1275 | 2.086 | -0.0389 | 0.1154 |
| 300.4 | A | 0.2336 | 1.215 | -0.0209 | 0.1093 |
| 305.1 | A | 0.3860 | 1.541 | 0.0225 | 0.3033 |
| 327.1 | A | 0.4181 | 1.387 | 0.0422 | 0.1534 |
| 337.9 | A | 0.4659 | 1.213 | 0.0018 | 0.1753 |
| 362.9 | A | 0.9708 | 2.312 | -0.4217 | 0.4911 |
| 381.6 | A | 0.7986 | 1.194 | -0.1190 | 0.1388 |
| 389.4 | A | 0.2533 | 1.550 | -0.0283 | 0.0812 |
| 409.6 | A | 0.2114 | 0.555 | -0.0075 | 0.0187 |
| 420.8 | A | 0.1411 | 0.657 | -0.0038 | 0.0158 |
| 426.0 | A | 0.2344 | 0.823 | 0.0012 | 0.0461 |
| 438.4 | A | 0.5783 | 2.170 | -0.0299 | 0.1759 |
| 447.9 | A | 0.2805 | 1.326 | -0.0101 | 0.0612 |
| 454.7 | A | 0.2745 | 1.111 | -0.0315 | 0.0506 |
| 461.3 | A | 0.0808 | 1.863 | -0.0074 | 0.0210 |
| 471.8 | A | 0.2340 | 1.228 | 0.0000 | 0.0477 |
| 476.4 | A | 0.3496 | 1.005 | -0.0393 | 0.0441 |
| 483.0 | A | 0.2457 | 1.037 | -0.0044 | 0.0503 |
| 485.2 | A | 0.3531 | 1.393 | -0.0079 | 0.0810 |
| 496.1 | A | 0.0808 | 1.347 | -0.0075 | 0.0154 |
| 508.9 | A | 0.1852 | 0.966 | 0.0057 | 0.0251 |
| 527.5 | A | 0.2846 | 1.854 | -0.0866 | 0.0866 |
| 556.8 | A | 0.1402 | 0.854 | 0.0002 | 0.0107 |
| 573.7 | A | 0.3425 | 0.669 | 0.0016 | 0.0215 |
| 578.1 | A | 0.2174 | 1.334 | 0.0131 | 0.0272 |
| 588.2 | A | 0.4736 | 1.060 | -0.0210 | 0.0682 |
| 592.2 | A | 0.4445 | 0.720 | -0.0021 | 0.0299 |
| 596.7 | A | 0.2643 | 0.632 | 0.0088 | 0.0182 |
| 602.1 | A | 0.3047 | 1.089 | -0.0123 | 0.0303 |
| 603.5 | A | 0.2771 | 1.039 | -0.0025 | 0.0237 |
| 612.9 | A | 0.1014 | 1.236 | -0.0086 | 0.0086 |
| 618.8 | A | 0.1821 | 1.064 | -0.0024 | 0.0200 |
| 631.1 | A | 0.3043 | 1.015 | 0.0150 | 0.0157 |
| 634.7 | A | 0.5176 | 1.474 | 0.0550 | 0.0599 |
| 639.5 | A | 0.2847 | 1.257 | 0.0269 | 0.0269 |
| 642.5 | A | 0.3832 | 1.150 | -0.0085 | 0.0265 |
| 652.6 | A | 0.3126 | 0.543 | 0.0119 | 0.0119 |
| 654.7 | A | 0.1583 | 0.415 | 0.0062 | 0.0062 |
| 663.7 | A | 0.2391 | 0.901 | -0.0029 | 0.0164 |
| 669.4 | A | 0.2301 | 2.142 | 0.0057 | 0.0357 |
| 810.8 | A | 1.4188 | 1.893 | -0.0426 | 0.1289 |
| 845.7 | A | 1.0325 | 8.550 | -0.2559 | 0.4370 |
| 917.6 | A | 1.2718 | 4.186 | -0.0550 | 0.1508 |
| 952.6 | A | 0.5492 | 1.833 | 0.0012 | 0.0410 |
| 968.8 | A | 1.5640 | 2.831 | -0.1217 | 0.1608 |
| 982.1 | A | 1.2541 | 1.026 | -0.0024 | 0.0342 |
| 994.3 | A | 1.3247 | 3.049 | -0.1035 | 0.1429 |
| 996.7 | A | 1.1298 | 5.347 | 0.0014 | 0.2521 |
| 1009.7 | A | 0.6920 | 2.285 | -0.0112 | 0.0467 |
| 1011.2 | A | 0.9010 | 1.951 | -0.0321 | 0.0523 |
| 1015.5 | A | 0.9760 | 0.986 | -0.0035 | 0.0199 |
| 1033.9 | A | 0.8118 | 5.276 | -0.1298 | 0.1298 |
| 1037.7 | A | 0.5942 | 3.595 | -0.0014 | 0.0503 |
| 1049.9 | A | 0.7239 | 3.092 | -0.0251 | 0.0600 |
| 1064.4 | A | 0.3184 | 5.071 | -0.0690 | 0.0690 |
| 1081.9 | A | 0.7162 | 4.366 | 0.0267 | 0.0736 |
| 1100.3 | A | 1.3844 | 3.611 | -0.0843 | 0.1044 |
| 1113.0 | A | 1.4423 | 2.673 | -0.0336 | 0.1228 |
| 1121.1 | A | 0.6438 | 2.730 | -0.0016 | 0.0487 |
| 1149.3 | A | 1.3371 | 4.997 | -0.1068 | 0.1632 |
| 1156.7 | A | 1.0045 | 3.123 | 0.0127 | 0.1170 |
| 1166.4 | A | 0.8761 | 3.764 | 0.0146 | 0.0956 |
| 1196.6 | A | 0.5191 | 3.580 | -0.0026 | 0.0455 |
| 1247.7 | A | 0.7037 | 4.318 | -0.0041 | 0.0794 |
| 1260.7 | A | 0.9896 | 3.602 | 0.0031 | 0.0961 |
| 1281.8 | A | 0.9892 | 7.060 | 0.0376 | 0.1802 |
| 1310.4 | A | 0.5585 | 2.896 | -0.0020 | 0.0276 |
| 1342.6 | A | 0.6998 | 7.396 | 0.0134 | 0.1368 |

Together with the electrons' part, the tensor at zero strain is:

```
-0.479  -1.699  -1.270
-0.963   5.572  -0.502
-2.257   0.773  -5.577
-1.440   0.304   1.985
 1.802  -1.066  -3.756
-1.814  -0.532  -0.377
```

So r₃₃ is -1.720 from the electrons plus -3.856 from the ions, or -5.577 pm/V. The estimate for d gives an error under 0.001, an error of 0.0123 Å² in each atom's Raman slopes 0.014, the tests of the frequencies 0.183 and the error of ε∞ 0.058, which is 0.193 in quadrature. A slow field also strains the crystal, which adds a part that isn't included. The light's frequency is taken as zero.

The error bars are numerical, and rounded up. They leave out the functional's own error, which is usually the larger, and all effects of temperature.
